# Thermal conductivity of the lattice: Os5Pd3, polymorph S4

The DFT runs are in VASP (r²SCAN+rVV10).

Os5Pd3 is treated as an alloy, with no charges.

Thermal conductivity of the lattice of polymorph S4, from three-phonon and isotope scattering in the learned potential (phono3py, relaxation times, with the terms between branches)
| T (K) | Mean over directions (W/(m K)) | Share from coherence between branches |
| --- | --- | --- |
| 100 | 33.8 | 0% |
| 200 | 20.7 | 1% |
| 300 | 15.0 | 2% |
| 600 | 8.34 | 5% |
| 900 | 5.90 | 9% |

At 300 K, in W/(m K)
| Mean | Error bar | Along a | Along b | Along c | Mean with 30 nm grains |
| --- | --- | --- | --- | --- | --- |
| 15 | ±3 | 20.1 | 20.1 | 4.84 | 8.40 |

Sources of the error bar of S4, added in quadrature
| Source | Arithmetic | Change (W/(m K)) |
| --- | --- | --- |
| Mesh, carried on to an endless one | (15.010 − 14.194)/(∛(768/196) − 1) | 1.415 |
| Range of the constants | 16.897 − 14.194 | 2.703 |
| The potential against DFT, in the particle part | 14.684 × (0.93²/0.98^3.5 − 1) | −1.053 |
| The potential against DFT, in the coherence | 0.325 × (1/√0.98 − 1) | 0.003 |

Diffusivity κ/C and effusivity √(κC) of S4, from the mean conductivity and the harmonic heat capacity
| T (K) | κ (W/(m K)) | C (MJ/(m³ K)) | Diffusivity (mm²/s) | Effusivity (W √s/(m² K)) |
| --- | --- | --- | --- | --- |
| 100 | 33.8 | 1.89 | 17.9 | 7990 |
| 300 | 15.0 | 2.76 | 5.44 | 6440 |
| 600 | 8.34 | 2.87 | 2.91 | 4890 |

The modes of S4 at 300 K, with medians weighted by the heat carried as particles
| Median frequency (THz) | Speed (km/s) | Lifetime (ps) | Mean free path (nm) |
| --- | --- | --- | --- |
| 4.2 | 1.55 | 15 | 25 |

Anharmonicity of S4
| T (K) | Width ÷ frequency, capped at 100%, mean by heat capacity | Heat capacity in overdamped modes | Anharmonic share of the rms force |
| --- | --- | --- | --- |
| 100 | 0.1% | 0.0% | 9% |
| 300 | 0.4% | 0.0% | 14% |
| 600 | 0.9% | 0.0% | 20% |

The potential's forces over r²SCAN+rVV10's, in a shaken cell of S4
| Part | Ratio | Rms miss |
| --- | --- | --- |
| Harmonic | 0.98 | 3% |
| Anharmonic | 0.93 | 12% |

Limits and warnings
The bar is the mean's alone, and covers the mesh and the range of the third-order constants, and the potential's difference from DFT. It doesn't cover the harmonic supercell's size, four-phonon scattering, the shift of frequencies with temperature or defects, which may matter more.
Along the cell's longest repeat S4 conducts 4.84 W/(m K) at 300 K on the main mesh, and 1.77 on the coarser one. The main mesh is fine along that line and coarse across it, which can overstate the sound waves that run that way. So that value and the anisotropy aren't converged.
In S4 a shorter range for the third-order constants changes the value by 19%, so it isn't converged in that range.
This is the lattice's part alone. If it is a metal, as in the DFT that relaxed it, the electrons carry heat too and scatter the phonons, and both are left out.
The values are for a perfect crystal, and assume that the phase survives at each temperature.

Wall time and hardware
The test of anharmonicity, the third-order constants and phono3py's three runs, in the learned potential, for S4 (16 atoms in the cell): 927 s on one H100 and 20 CPU cores, both shared with up to five other calculations.
Three self-consistent points with forces in r²SCAN+rVV10 (VASP, without symmetry), for S4 (16 atoms in the cell): 64 min on 16 CPU cores.
